# Searches of neighbouring compositions: Nb2V6SnO21

DFT here is VASP in r²SCAN+rVV10. “The potential” is a learned interatomic potential.

NbVO5, as DFT relaxed it:
Ama2; a 6.822, b 11.747, c 7.953, α 90.0, β 90.0, γ 90.0
Nb 4b 0.250 0.528 0.501
Nb 4b 0.250 0.030 0.500
V 8c 0.996 0.249 0.578
O 4b 0.250 0.705 0.511
O 4b 0.750 0.796 0.537
O 4b 0.250 0.029 0.778
O 4b 0.750 0.963 0.277
O 8c 0.950 0.598 0.532
O 8c 0.519 0.748 0.276
O 8c 0.949 0.097 0.523
Nb has 7 O at 1.78–2.22 Å; V has 5 O at 1.58–1.87 Å, not counting any longer bonds; Nb–V contacts of 3.17 Å.

The relaxation of NbVO5 on the coarser k-mesh, printed by the script:
step  energy/eV  volume/Å³  force/(eV/Å)  pressure/GPa  cycles
   1  -358.7764    319.171        0.2493         0.375      11
   2  -358.7919    319.001        0.0943         0.025      13
   3  -358.7932    318.643        0.0231         0.032      14

VASP's OSZICAR for NbVO5, on the final 4×4×4 k-mesh:
       N       E                     dE             d eps       ncg     rms          rms(c)
DAV:   1    -0.358958472867E+03   -0.35896E+03   -0.65033E+00  9064   0.173E+01    0.278E+01
DAV:   2    -0.358837585761E+03    0.12089E+00   -0.11161E+00 11592   0.108E+01    0.136E+01
DAV:   3    -0.358907495400E+03   -0.69910E-01   -0.29742E-01 12328   0.782E+00    0.265E+00
DAV:   4    -0.358847493780E+03    0.60002E-01   -0.13268E-01 11592   0.850E+00    0.170E+00
DAV:   5    -0.358829605212E+03    0.17889E-01   -0.25585E-02 11712   0.288E+00    0.120E+00
DAV:   6    -0.358830449630E+03   -0.84442E-03   -0.48975E-03 12176   0.578E-01    0.359E-01
DAV:   7    -0.358830544286E+03   -0.94656E-04   -0.99136E-04 11528   0.333E-01    0.110E-01
DAV:   8    -0.358830509267E+03    0.35019E-04   -0.19177E-04 10640   0.124E-01    0.536E-02
DAV:   9    -0.358830499658E+03    0.96096E-05   -0.10359E-04 10064   0.686E-02    0.281E-02
DAV:  10    -0.358830494456E+03    0.52022E-05   -0.78776E-06  5464   0.469E-02
   1 F= -.35883049E+03 E0= -.35883049E+03  d E =-.353277E-28

Nb2V2O9, as DFT relaxed it:
P-1; a 6.560, b 6.833, c 7.186, α 115.8, β 92.6, γ 101.3
Nb 2i 0.801 0.858 0.544
Nb 2i 0.755 0.387 0.142
V 2i 0.204 0.161 0.979
V 2i 0.712 0.372 0.633
O 2i 0.585 0.624 0.315
O 2i 0.767 0.701 0.712
O 2i 0.333 0.709 0.622
O 2i 0.462 0.188 0.986
O 2i 0.122 0.861 0.967
O 2i 0.683 0.096 0.647
O 2i 0.091 0.041 0.684
O 2i 0.975 0.601 0.353
O 2i 0.789 0.527 0.962
Nb has 6 O at 1.82–2.25 Å; V has 6 O at 1.66–2.17 Å.

The relaxation of Nb2V2O9 on the coarser k-mesh, printed by the script:
step   energy/eV  volume/Å³  force/(eV/Å)  pressure/GPa  cycles
   1  -343.42378    282.057        0.6903         1.051      25
   2  -343.49217    281.553        0.1486         0.133      14
   3  -343.49701    281.364        0.0718         0.021      14
   4   -343.4978    281.245        0.0141         0.038      14

VASP's OSZICAR for Nb2V2O9, on the final 4×4×4 k-mesh:
       N       E                     dE             d eps       ncg     rms          rms(c)
DAV:   1     0.563098617208E+04    0.56310E+04   -0.10428E+05 21688   0.211E+03
DAV:   2     0.731063832621E+03   -0.48999E+04   -0.47182E+04 27000   0.116E+03
DAV:   3    -0.299900225318E+03   -0.10310E+04   -0.94550E+03 36024   0.539E+02
DAV:   4    -0.491354172176E+03   -0.19145E+03   -0.18203E+03 38600   0.311E+02
DAV:   5    -0.517265882147E+03   -0.25912E+02   -0.25164E+02 39184   0.935E+01
DAV:   6    -0.521244139080E+03   -0.39783E+01   -0.38506E+01 38976   0.413E+01    0.178E+02
DAV:   7    -0.356601576846E+03    0.16464E+03   -0.76330E+01 34848   0.885E+01    0.784E+01
DAV:   8    -0.342585254528E+03    0.14016E+02   -0.11501E+02 38392   0.764E+01    0.328E+01
DAV:   9    -0.343514466727E+03   -0.92921E+00   -0.15481E+01 38880   0.379E+01    0.384E+01
DAV:  10    -0.346230960490E+03   -0.27165E+01   -0.65328E+00 38752   0.227E+01    0.214E+01
DAV:  11    -0.343510876447E+03    0.27201E+01   -0.68965E+00 37136   0.371E+01    0.997E+00
DAV:  12    -0.343632497163E+03   -0.12162E+00   -0.20836E+00 38432   0.107E+01    0.143E+01
DAV:  13    -0.343518393204E+03    0.11410E+00   -0.16356E-01 37296   0.350E+00    0.952E+00
DAV:  14    -0.343536565509E+03   -0.18172E-01   -0.40279E-02 38144   0.161E+00    0.367E+00
DAV:  15    -0.343518949052E+03    0.17616E-01   -0.41061E-01 36184   0.482E+00    0.765E+00
DAV:  16    -0.343517082670E+03    0.18664E-02   -0.62314E-02 38488   0.217E+00    0.524E+00
DAV:  17    -0.343516793686E+03    0.28898E-03   -0.62709E-03 38560   0.563E-01    0.361E+00
DAV:  18    -0.343515661100E+03    0.11326E-02   -0.39654E-03 37512   0.573E-01    0.225E+00
DAV:  19    -0.343515770573E+03   -0.10947E-03   -0.31831E-03 38256   0.408E-01    0.185E-01
DAV:  20    -0.343515814101E+03   -0.43528E-04   -0.54983E-04 37544   0.187E-01    0.160E-01
DAV:  21    -0.343515806781E+03    0.73196E-05   -0.82961E-05 29936   0.719E-02    0.120E-01
DAV:  22    -0.343515808398E+03   -0.16169E-05   -0.10655E-04 28768   0.856E-02    0.260E-01
DAV:  23    -0.343515818844E+03   -0.10446E-04   -0.58123E-05 23848   0.514E-02    0.153E-01
DAV:  24    -0.343515812214E+03    0.66303E-05   -0.76921E-06 16728   0.462E-02
   1 F= -.34351581E+03 E0= -.34351581E+03  d E =-.104976E-39  mag=     4.0000

NbVSnO6, as DFT relaxed it:
C2/m; a 9.095, b 6.599, c 7.381, α 90.0, β 112.6, γ 90.0
Nb 4i 0.180 0.500 0.169
V 2a 0.000 0.000 0.000
V 2c 0.000 0.000 0.500
Sn 4i 0.832 0.500 0.333
O 8j 0.163 0.800 0.163
O 4i 0.266 0.500 0.457
O 4i 0.935 0.500 0.125
O 4i 0.396 0.500 0.194
O 4h 0.000 0.704 0.500
Nb has 6 O at 1.91–2.12 Å; V has 6 O at 1.95–2.09 Å; Sn has 6 O at 2.05–2.08 Å; Nb–V contacts of 3.00 Å.

The relaxation of NbVSnO6 on the coarser k-mesh, printed by the script:
step   energy/eV  volume/Å³  force/(eV/Å)  pressure/GPa  cycles
   1  -247.25745    202.894        0.4928         2.413      24
   2  -247.28508    204.397        0.0697         0.102      17
   3  -247.28557    204.435        0.0101        -0.045      17

VASP's OSZICAR for NbVSnO6, on the final 5×5×4 k-mesh:
       N       E                     dE             d eps       ncg     rms          rms(c)
DAV:   1     0.316478286503E+04    0.31648E+04   -0.69239E+04 24349   0.829E+03
DAV:   2     0.747648928786E+03   -0.24171E+04   -0.22079E+04 25829   0.207E+03
DAV:   3    -0.120889511167E+03   -0.86854E+03   -0.81769E+03 25865   0.787E+02
DAV:   4    -0.310600641069E+03   -0.18971E+03   -0.18236E+03 25403   0.393E+02
DAV:   5    -0.344704553110E+03   -0.34104E+02   -0.33108E+02 26013   0.201E+02
DAV:   6    -0.350506808722E+03   -0.58023E+01   -0.56208E+01 26136   0.849E+01    0.122E+02
DAV:   7    -0.250791046311E+03    0.99716E+02   -0.81736E+01 24392   0.114E+02    0.643E+01
DAV:   8    -0.245853583285E+03    0.49375E+01   -0.58781E+01 26136   0.115E+02    0.331E+01
DAV:   9    -0.247487341260E+03   -0.16338E+01   -0.35904E+01 25592   0.502E+01    0.319E+01
DAV:  10    -0.247083310509E+03    0.40403E+00   -0.52870E+00 25832   0.280E+01    0.198E+01
DAV:  11    -0.247169961803E+03   -0.86651E-01   -0.37325E+00 25080   0.171E+01    0.913E+00
DAV:  12    -0.247247790342E+03   -0.77829E-01   -0.68623E-01 26104   0.811E+00    0.758E+00
DAV:  13    -0.247244411341E+03    0.33790E-02   -0.96967E-02 25720   0.570E+00    0.580E+00
DAV:  14    -0.247280191629E+03   -0.35780E-01   -0.11630E-01 24800   0.538E+00    0.161E+00
DAV:  15    -0.247281268487E+03   -0.10769E-02   -0.36268E-02 25624   0.398E+00    0.114E+00
DAV:  16    -0.247285680910E+03   -0.44124E-02   -0.10890E-02 25784   0.119E+00    0.657E-01
DAV:  17    -0.247286666694E+03   -0.98578E-03   -0.34184E-03 25872   0.953E-01    0.504E-01
DAV:  18    -0.247286638386E+03    0.28307E-04   -0.36629E-03 24176   0.106E+00    0.339E-01
DAV:  19    -0.247286907205E+03   -0.26882E-03   -0.15453E-03 26008   0.598E-01    0.216E-01
DAV:  20    -0.247286979657E+03   -0.72452E-04   -0.46875E-04 23816   0.274E-01    0.131E-01
DAV:  21    -0.247287004642E+03   -0.24986E-04   -0.12022E-04 20808   0.139E-01    0.711E-02
DAV:  22    -0.247287016605E+03   -0.11962E-04   -0.93204E-05 16200   0.190E-01    0.417E-02
DAV:  23    -0.247287022095E+03   -0.54905E-05   -0.27503E-05 15840   0.810E-02    0.120E-02
DAV:  24    -0.247287022421E+03   -0.32528E-06   -0.88324E-06 11624   0.416E-02
   1 F= -.24728702E+03 E0= -.24728702E+03  d E =-.312750E-11  mag=     4.0000

Nb3VO10, as DFT relaxed it:
P1; a 3.945, b 9.096, c 14.244, α 81.1, β 89.9, γ 90.0
Nb 0.555 0.191 0.873
Nb 0.547 0.199 0.438
Nb 0.437 0.857 0.317
Nb 0.448 0.839 0.553
Nb 0.437 0.912 0.056
Nb 0.586 0.195 0.155
Nb 0.438 0.533 0.993
Nb 0.438 0.477 0.255
Nb 0.545 0.552 0.757
V 0.398 0.867 0.808
V 0.399 0.196 0.655
V 0.596 0.525 0.501
O 0.006 0.188 0.871
O 0.999 0.202 0.439
O 0.996 0.871 0.811
O 0.505 0.325 0.548
O 0.498 0.336 0.736
O 0.503 0.593 0.611
O 0.490 0.055 0.574
O 0.492 0.796 0.699
O 0.997 0.195 0.656
O 0.507 0.066 0.762
O 0.996 0.830 0.554
O 0.985 0.913 0.066
O 0.999 0.521 0.498
O 0.501 0.977 0.188
O 0.491 0.983 0.420
O 0.510 0.235 0.288
O 0.486 0.682 0.258
O 0.500 0.431 0.390
O 0.985 0.876 0.315
O 0.495 0.714 0.442
O 0.985 0.476 0.244
O 0.997 0.560 0.756
O 0.033 0.195 0.155
O 0.491 0.677 0.868
O 0.486 0.707 0.052
O 0.493 0.959 0.920
O 0.506 0.407 0.890
O 0.514 0.155 0.022
O 0.987 0.515 0.995
O 0.501 0.413 0.122
Nb has 6 or 7 O at 1.76–2.27 Å; V has 5 O at 1.58–1.95 Å, not counting any longer bonds; Nb–V contacts of 3.12–3.15 Å.

The relaxation of Nb3VO10 on the coarser k-mesh, printed by the script:
step   energy/eV  volume/Å³  force/(eV/Å)  pressure/GPa  cycles
   1  -571.69994    505.235        0.3417         1.312      14
   2  -571.77284    505.884        0.1773         0.341      16
   3  -571.79179     505.68        0.1301        -0.298      13
   4  -571.79872    504.541        0.0797         -0.26      16
   5  -571.80373    503.839        0.0439         0.002      17
   6  -571.80459    503.658        0.0269         0.031      16
   7  -571.99458    503.658        0.2677        -0.039      14
   8  -572.05341    505.322        0.1923        -0.219      15
   9  -572.06456    504.767        0.0493         0.071      16
  10  -572.06445     504.75        0.0869         0.015      17
  11  -572.06599    504.845        0.0194        -0.024      17

VASP's OSZICAR for Nb3VO10, on the final 6×3×2 k-mesh:
       N       E                     dE             d eps       ncg     rms          rms(c)
DAV:   1    -0.572838308486E+03   -0.57284E+03   -0.10109E+01 15832   0.220E+01    0.429E+01
DAV:   2    -0.572628326348E+03    0.20998E+00   -0.29040E+00 16480   0.233E+01    0.209E+01
DAV:   3    -0.575127010623E+03   -0.24987E+01   -0.48437E+00 16536   0.459E+01    0.131E+01
DAV:   4    -0.572070991797E+03    0.30560E+01   -0.17869E+00 16408   0.236E+01    0.315E+00
DAV:   5    -0.572095907588E+03   -0.24916E-01   -0.69805E-01 16848   0.732E+00    0.265E+00
DAV:   6    -0.572069339017E+03    0.26569E-01   -0.63996E-02 16192   0.302E+00    0.177E+00
DAV:   7    -0.572067016806E+03    0.23222E-02   -0.12021E-02 16584   0.672E-01    0.127E+00
DAV:   8    -0.572066817238E+03    0.19957E-03   -0.21683E-03 15832   0.350E-01    0.515E-01
DAV:   9    -0.572066112366E+03    0.70487E-03   -0.19899E-03 16376   0.430E-01    0.217E-01
DAV:  10    -0.572066053413E+03    0.58954E-04   -0.78683E-04 15520   0.287E-01    0.114E-01
DAV:  11    -0.572066005853E+03    0.47559E-04   -0.13531E-04 13416   0.148E-01    0.593E-02
DAV:  12    -0.572065996480E+03    0.93730E-05   -0.38324E-05  8952   0.734E-02
   1 F= -.57206600E+03 E0= -.57206600E+03  d E =-.119868E-46

Nb2SnO6, as DFT relaxed it:
C2/c; a 17.099, b 4.879, c 5.558, α 90.0, β 91.1, γ 90.0
Nb 8f 0.330 0.740 0.324
Sn 4e 0.000 0.768 0.250
O 8f 0.219 0.937 0.351
O 8f 0.357 0.958 0.069
O 8f 0.427 0.420 0.908
Nb has 6 O at 1.84–2.19 Å; Sn has 4 O at 2.16–2.37 Å.

The relaxation of Nb2SnO6 on the coarser k-mesh, printed by the script:
step   energy/eV  volume/Å³  force/(eV/Å)  pressure/GPa  cycles
   1  -269.08248    235.011         0.109        -1.128      14
   2  -269.09737    230.983        0.0851        -0.197      32
   3  -269.09652    230.522        0.0624         0.667      15
   4  -269.10735    231.785        0.0164             0      15

VASP's OSZICAR for Nb2SnO6, on the final 5×4×3 k-mesh:
       N       E                     dE             d eps       ncg     rms          rms(c)
DAV:   1    -0.270387214679E+03   -0.27039E+03   -0.96988E+00 11164   0.220E+01    0.304E+01
DAV:   2    -0.269092353696E+03    0.12949E+01   -0.40778E+00 11708   0.197E+01    0.841E+00
DAV:   3    -0.269109201550E+03   -0.16848E-01   -0.49536E-01 11684   0.743E+00    0.521E+00
DAV:   4    -0.269109088355E+03    0.11319E-03   -0.57978E-02 11940   0.316E+00    0.236E+00
DAV:   5    -0.269108795195E+03    0.29316E-03   -0.11966E-02 11692   0.137E+00    0.862E-01
DAV:   6    -0.269109097797E+03   -0.30260E-03   -0.17177E-03 11364   0.460E-01    0.270E-01
DAV:   7    -0.269108886428E+03    0.21137E-03   -0.11704E-03 10444   0.253E-01    0.120E-01
DAV:   8    -0.269108833314E+03    0.53114E-04   -0.20102E-04 10564   0.192E-01    0.136E-01
DAV:   9    -0.269108778678E+03    0.54636E-04   -0.38155E-05  7404   0.477E-02    0.741E-02
DAV:  10    -0.269108777723E+03    0.95454E-06   -0.66601E-06  5516   0.695E-02
   1 F= -.26910878E+03 E0= -.26910878E+03  d E =-.743207E-53

V2O5, as DFT relaxed it:
Pmmn (origin choice 1); a 3.535, b 11.566, c 4.216, α 90.0, β 90.0, γ 90.0
V 4e 0.000 0.148 0.889
O 2a 0.000 0.000 0.994
O 4e 0.000 0.147 0.514
O 4e 0.500 0.181 0.997
V has 5 O at 1.58–2.03 Å, not counting any longer bonds.

The relaxation of V2O5 on the coarser k-mesh, printed by the script:
step   energy/eV  volume/Å³  force/(eV/Å)  pressure/GPa  cycles
   1  -155.85503    175.729        0.9727        -3.795      15
   2  -155.86744    172.226        0.9131         -2.75      12
   3  -155.90783     172.54        0.1343        -0.494      11
   4  -155.90942    172.878        0.0607         0.058      11
   5  -155.90987    172.378        0.0052         0.057      11

VASP's OSZICAR for V2O5, on the final 7×6×2 k-mesh:
       N       E                     dE             d eps       ncg     rms          rms(c)
DAV:   1    -0.158293196885E+03   -0.15829E+03   -0.44967E+00  8780   0.592E+01    0.116E+01
DAV:   2    -0.159084820482E+03   -0.79162E+00   -0.77866E+00  9096   0.842E+01    0.171E+01
DAV:   3    -0.155965294590E+03    0.31195E+01   -0.21820E+00  8944   0.608E+01    0.175E+00
DAV:   4    -0.155945408929E+03    0.19886E-01   -0.48980E-01  8976   0.554E+00    0.153E+00
DAV:   5    -0.155911214878E+03    0.34194E-01   -0.35977E-02  9376   0.473E+00    0.421E-01
DAV:   6    -0.155918950405E+03   -0.77355E-02   -0.24172E-02  9376   0.313E+00    0.796E-01
DAV:   7    -0.155912240667E+03    0.67097E-02   -0.54972E-03  9200   0.227E+00    0.275E-01
DAV:   8    -0.155912256489E+03   -0.15822E-04   -0.10601E-03  8968   0.288E-01    0.193E-01
DAV:   9    -0.155912001415E+03    0.25507E-03   -0.26194E-04  8968   0.332E-01    0.113E-01
DAV:  10    -0.155911956457E+03    0.44958E-04   -0.56859E-05  8024   0.788E-02    0.892E-02
DAV:  11    -0.155911884208E+03    0.72250E-04   -0.10228E-04  8692   0.196E-01    0.268E-02
DAV:  12    -0.155911880775E+03    0.34326E-05   -0.13536E-05  5024   0.466E-02
   1 F= -.15591188E+03 E0= -.15591188E+03  d E =-.623038E-29

VO2, as DFT relaxed it:
P42/mnm; a 4.529, b 4.529, c 2.826, α 90.0, β 90.0, γ 90.0
V 2b 0.000 0.000 0.500
O 4g 0.700 0.700 0.500
V has 6 O at 1.91–1.92 Å; V–V contacts of 2.83 Å.

The relaxation of VO2 on the coarser k-mesh, printed by the script:
step  energy/eV  volume/Å³  force/(eV/Å)  pressure/GPa  cycles
   1   -70.8206     58.751        0.0081        -3.269      24
   2  -70.82865     57.978        0.0205        -0.143      11
   3  -70.82876     57.958        0.0141         0.106      12
   4  -70.82875     57.966        0.0004        -0.022      12

VASP's OSZICAR for VO2, on the final 12×7×7 k-mesh:
       N       E                     dE             d eps       ncg     rms          rms(c)
DAV:   1     0.103378274286E+04    0.10338E+04   -0.28237E+04 21722   0.201E+03
DAV:   2     0.349279072306E+02   -0.99885E+03   -0.93655E+03 24716   0.106E+03
DAV:   3    -0.105545123205E+03   -0.14047E+03   -0.13057E+03 31932   0.407E+02
DAV:   4    -0.114070156075E+03   -0.85250E+01   -0.82978E+01 32816   0.120E+02
DAV:   5    -0.114373478071E+03   -0.30332E+00   -0.29553E+00 31480   0.198E+01
DAV:   6    -0.114390034424E+03   -0.16556E-01   -0.16357E-01 32128   0.418E+00    0.306E+01
DAV:   7    -0.744908576452E+02    0.39899E+02   -0.17748E+01 29972   0.927E+01    0.173E+01
DAV:   8    -0.727595596133E+02    0.17313E+01   -0.24191E+01 33016   0.103E+02    0.193E+01
DAV:   9    -0.709694761767E+02    0.17901E+01   -0.52854E+00 31640   0.725E+01    0.118E+01
DAV:  10    -0.710701483624E+02   -0.10067E+00   -0.12240E+00 32544   0.192E+01    0.129E+01
DAV:  11    -0.717678166349E+02   -0.69767E+00   -0.29851E+00 31508   0.209E+01    0.838E+00
DAV:  12    -0.709839957796E+02    0.78382E+00   -0.18013E+00 31832   0.363E+01    0.408E+00
DAV:  13    -0.708922934565E+02    0.91702E-01   -0.30897E-01 32360   0.704E+00    0.188E+00
DAV:  14    -0.708672108189E+02    0.25083E-01   -0.91576E-02 31472   0.543E+00    0.163E+00
DAV:  15    -0.708452256416E+02    0.21985E-01   -0.14556E-02 32332   0.291E+00    0.994E-01
DAV:  16    -0.708378687692E+02    0.73569E-02   -0.12334E-02 31852   0.218E+00    0.384E-01
DAV:  17    -0.708369863434E+02    0.88243E-03   -0.23383E-03 32804   0.112E+00    0.125E-01
DAV:  18    -0.708369052278E+02    0.81116E-04   -0.60942E-04 31392   0.464E-01    0.692E-02
DAV:  19    -0.708369127130E+02   -0.74852E-05   -0.16579E-04 32312   0.311E-01    0.281E-02
DAV:  20    -0.708369099285E+02    0.27846E-05   -0.23971E-05 26544   0.998E-02    0.142E-02
DAV:  21    -0.708369063913E+02    0.35372E-05   -0.47009E-06 15208   0.427E-02    0.117E-02
DAV:  22    -0.708369093846E+02   -0.29933E-05   -0.83291E-06 20860   0.902E-02    0.104E-02
DAV:  23    -0.708369070392E+02    0.23454E-05   -0.19223E-06 12612   0.503E-02    0.669E-03
DAV:  24    -0.708369073745E+02   -0.33534E-06   -0.23907E-06 13180   0.228E-02
   1 F= -.70836907E+02 E0= -.70830009E+02  d E =-.137975E-01  mag=     2.0000

NbVO4, as DFT relaxed it:
I41md; a 6.610, b 6.610, c 6.011, α 90.0, β 90.0, γ 90.0
Nb 4a 0.500 0.000 0.013
V 4a 0.500 0.000 0.500
O 8b 0.204 0.000 0.493
O 8b 0.199 0.000 0.000
Nb has 6 O at 1.93–2.05 Å; V has 6 O at 1.96–2.05 Å; Nb–V contacts of 2.93 Å.

The relaxation of NbVO4 on the coarser k-mesh, printed by the script:
step   energy/eV  volume/Å³  force/(eV/Å)  pressure/GPa  cycles
   1   -164.0258    133.973        0.5544        -5.639      20
   2  -164.10468    131.296        0.0463        -0.002      13
   3   -164.1053    131.314        0.0049         0.095      12

VASP's OSZICAR for NbVO4, on the final 5×5×5 k-mesh:
       N       E                     dE             d eps       ncg     rms          rms(c)
DAV:   1     0.152307477389E+04    0.15231E+04   -0.59693E+04  8032   0.170E+03
DAV:   2    -0.762400856253E+02   -0.15993E+04   -0.14471E+04  9056   0.898E+02
DAV:   3    -0.238868357185E+03   -0.16263E+03   -0.15841E+03 10384   0.272E+02
DAV:   4    -0.245061853831E+03   -0.61935E+01   -0.60860E+01 10256   0.562E+01
DAV:   5    -0.245248183872E+03   -0.18633E+00   -0.18507E+00  8352   0.967E+00
DAV:   6    -0.245269794858E+03   -0.21611E-01   -0.21582E-01 10608   0.433E+00    0.136E+02
DAV:   7    -0.170164452841E+03    0.75105E+02   -0.63838E+01  9248   0.654E+01    0.447E+01
DAV:   8    -0.163636781477E+03    0.65277E+01   -0.15551E+01 11072   0.333E+01    0.255E+01
DAV:   9    -0.163806345723E+03   -0.16956E+00   -0.43391E+00 10432   0.121E+01    0.228E+01
DAV:  10    -0.164002675676E+03   -0.19633E+00   -0.11410E+00 10416   0.941E+00    0.422E+00
DAV:  11    -0.164053518756E+03   -0.50843E-01   -0.12418E-01 11360   0.323E+00    0.387E+00
DAV:  12    -0.164084706882E+03   -0.31188E-01   -0.68573E-02 10496   0.166E+00    0.215E+00
DAV:  13    -0.164099760266E+03   -0.15053E-01   -0.46618E-02 10448   0.145E+00    0.131E+00
DAV:  14    -0.164103976339E+03   -0.42161E-02   -0.68176E-03  9840   0.704E-01    0.573E-01
DAV:  15    -0.164104860573E+03   -0.88423E-03   -0.31966E-03  9584   0.388E-01    0.188E-01
DAV:  16    -0.164105085186E+03   -0.22461E-03   -0.41787E-04 11312   0.151E-01    0.212E-01
DAV:  17    -0.164105104110E+03   -0.18924E-04   -0.99227E-05 10880   0.816E-02    0.425E-02
DAV:  18    -0.164105112230E+03   -0.81193E-05   -0.52449E-05  6848   0.439E-02    0.465E-02
DAV:  19    -0.164105113595E+03   -0.13652E-05   -0.70975E-06  4624   0.274E-02
   1 F= -.16410511E+03 E0= -.16410511E+03  d E =-.444112E-11  mag=     4.0002

SnO2, as DFT relaxed it:
P42/mnm; a 4.747, b 4.747, c 3.201, α 90.0, β 90.0, γ 90.0
Sn 2a 0.500 0.500 0.500
O 4f 0.194 0.806 0.500
Sn has 6 O at 2.05–2.06 Å.

The relaxation of SnO2 on the coarser k-mesh, printed by the script:
step  energy/eV  volume/Å³  force/(eV/Å)  pressure/GPa  cycles
   1  -83.33598     72.544         0.046        -0.988       8
   2  -83.33777      72.13        0.0026         0.104       9

VASP's OSZICAR for SnO2, on the final 7×5×5 k-mesh:
       N       E                     dE             d eps       ncg     rms          rms(c)
DAV:   1    -0.833413162231E+02   -0.83341E+02   -0.18655E+00  4016   0.263E+01    0.229E+00
DAV:   2    -0.833386067371E+02    0.27095E-02   -0.93644E-02  3664   0.920E+00    0.171E+00
DAV:   3    -0.833402153889E+02   -0.16087E-02   -0.98890E-03  3568   0.102E+00    0.622E-01
DAV:   4    -0.833404517520E+02   -0.23636E-03   -0.79147E-04  3856   0.842E-01    0.624E-02
DAV:   5    -0.833404766336E+02   -0.24882E-04   -0.13188E-04  3952   0.105E-01    0.180E-02
DAV:   6    -0.833404737198E+02    0.29138E-05   -0.38391E-06  3296   0.110E-01    0.542E-03
DAV:   7    -0.833404729011E+02    0.81864E-06   -0.53228E-07  2224   0.149E-02
   1 F= -.83340473E+02 E0= -.83340473E+02  d E =-.138648E-38

Sn, as DFT relaxed it:
Fd-3m (origin choice 1); a 6.544, b 6.544, c 6.544, α 90.0, β 90.0, γ 90.0
Sn 8a 0.500 0.000 0.500
Sn has 4 neighbours at 2.83 Å.

The relaxation of Sn on the coarser k-mesh, printed by the script:
step  energy/eV  volume/Å³  force/(eV/Å)  pressure/GPa  cycles
   1  -48.57804     71.139             0        -0.654      14
   2  -48.58011     69.725             0         0.218      12
   3  -48.58028     70.062             0         0.001      14

VASP's OSZICAR for Sn, on the final 9×9×9 k-mesh:
       N       E                     dE             d eps       ncg     rms          rms(c)
DAV:   1    -0.485970211314E+02   -0.48597E+02   -0.60300E-01  2976   0.164E+01    0.584E-01
DAV:   2    -0.486042666966E+02   -0.72456E-02   -0.38818E-02  3168   0.290E+00    0.401E-01
DAV:   3    -0.486097991851E+02   -0.55325E-02   -0.14732E-02  2928   0.149E+00    0.181E-01
DAV:   4    -0.486102419720E+02   -0.44279E-03   -0.28128E-03  2960   0.611E-01    0.309E-02
DAV:   5    -0.486102638534E+02   -0.21881E-04   -0.28416E-04  3456   0.176E-01    0.381E-02
DAV:   6    -0.486102612181E+02    0.26353E-05   -0.11530E-06  2976   0.160E-02    0.360E-02
DAV:   7    -0.486102214446E+02    0.39773E-04   -0.11948E-05  2960   0.109E-01    0.552E-03
DAV:   8    -0.486102307682E+02   -0.93236E-05   -0.28069E-06  3120   0.652E-02    0.463E-03
DAV:   9    -0.486102284939E+02    0.22743E-05   -0.89901E-08  2064   0.985E-03    0.262E-03
DAV:  10    -0.486102291471E+02   -0.65319E-06   -0.61877E-08  1952   0.871E-03    0.159E-03
DAV:  11    -0.486102281164E+02    0.10307E-05   -0.21577E-08  1872   0.566E-03    0.164E-04
DAV:  12    -0.486102280390E+02    0.77396E-07   -0.12748E-08  1824   0.137E-03
   1 F= -.48610228E+02 E0= -.48609965E+02  d E =-.526830E-03

V6O13, as DFT relaxed it:
C2/m; a 11.836, b 3.653, c 10.094, α 90.0, β 100.7, γ 90.0
V 4i 0.790 0.500 0.637
V 4i 0.588 0.000 0.637
V 4i 0.647 0.000 0.999
O 4i 0.614 0.000 0.804
O 4i 0.823 0.500 0.802
O 4i 0.937 0.500 0.592
O 4i 0.620 0.500 0.614
O 4i 0.748 0.500 0.407
O 2b 0.000 0.500 0.000
O 4i 0.680 0.500 0.001
V has 5 or 6 O at 1.64–2.07 Å, not counting any longer bonds.

The relaxation of V6O13 on the coarser k-mesh, printed by the script:
step   energy/eV  volume/Å³  force/(eV/Å)  pressure/GPa  cycles
   1  -219.86629    216.812        0.8642        -3.032       5
   2  -219.93081    214.147        0.3403          -0.1      12
   3  -219.93855     213.91        0.0918         0.397      14
   4  -219.94082    214.209        0.0814         0.145      14
   5  -219.94163    214.438        0.0434        -0.017      13
   6  -219.94188    214.476        0.0161        -0.085      15
   7  -219.94189    214.411        0.0064         0.009      16
   8  -219.93228    214.411        0.0086        -0.046       5
   9  -219.93232    214.366        0.0037         0.069      18

VASP's OSZICAR for V6O13, on the final 10×6×4 k-mesh:
       N       E                     dE             d eps       ncg     rms          rms(c)
DAV:   1     0.439586089111E+04    0.43959E+04   -0.74925E+04 55230   0.214E+03
DAV:   2     0.663411132822E+03   -0.37324E+04   -0.35842E+04 69660   0.125E+03
DAV:   3    -0.174283442640E+03   -0.83769E+03   -0.77202E+03 94480   0.696E+02
DAV:   4    -0.334080496156E+03   -0.15980E+03   -0.15096E+03 94460   0.338E+02
DAV:   5    -0.354200200084E+03   -0.20120E+02   -0.19629E+02 96230   0.116E+02
DAV:   6    -0.356722404440E+03   -0.25222E+01   -0.24415E+01 94820   0.323E+01    0.566E+01
DAV:   7    -0.229353393416E+03    0.12737E+03   -0.66994E+01 84900   0.113E+02    0.313E+01
DAV:   8    -0.227816515478E+03    0.15369E+01   -0.13418E+02 92100   0.125E+02    0.376E+01
DAV:   9    -0.228539349571E+03   -0.72283E+00   -0.14936E+01 89800   0.367E+01    0.364E+01
DAV:  10    -0.220725365704E+03    0.78140E+01   -0.76145E+00 93085   0.552E+01    0.282E+01
DAV:  11    -0.219590730695E+03    0.11346E+01   -0.43081E+00 93390   0.276E+01    0.284E+01
DAV:  12    -0.219058980680E+03    0.53175E+00   -0.61500E-01 96420   0.740E+00    0.361E+01
DAV:  13    -0.216562683582E+03    0.24963E+01   -0.40798E+00 92130   0.191E+01    0.715E+01
DAV:  14    -0.211681496258E+03    0.48812E+01   -0.62288E+00 94810   0.186E+01    0.113E+02
DAV:  15    -0.212116909904E+03   -0.43541E+00   -0.80936E-01 90680   0.121E+01    0.107E+02
DAV:  16    -0.212580679116E+03   -0.46377E+00   -0.21447E-01 94370   0.406E+00    0.102E+02
DAV:  17    -0.212518127991E+03    0.62551E-01   -0.26505E-02 92510   0.206E+00    0.103E+02
DAV:  18    -0.214044641973E+03   -0.15265E+01   -0.46403E-01 89760   0.476E+00    0.927E+01
DAV:  19    -0.219211439108E+03   -0.51668E+01   -0.10906E+01 94120   0.270E+01    0.306E+01
DAV:  20    -0.219669233809E+03   -0.45779E+00   -0.25027E+00 97070   0.145E+01    0.112E+01
DAV:  21    -0.219615624951E+03    0.53609E-01   -0.34858E-01 97650   0.545E+00    0.628E+00
DAV:  22    -0.219473653112E+03    0.14197E+00   -0.68438E-02 96820   0.324E+00    0.631E+00
DAV:  23    -0.219524820292E+03   -0.51167E-01   -0.11042E-02 91770   0.141E+00    0.626E+00
DAV:  24    -0.219778901465E+03   -0.25408E+00   -0.28398E-01 95250   0.685E+00    0.679E+00
DAV:  25    -0.219804968961E+03   -0.26067E-01   -0.50770E-01 94670   0.909E+00    0.889E+00
DAV:  26    -0.219854096050E+03   -0.49127E-01   -0.17540E-01 97490   0.403E+00    0.645E+00
DAV:  27    -0.219912393932E+03   -0.58298E-01   -0.11215E-01 93780   0.382E+00    0.222E+00
DAV:  28    -0.219903436036E+03    0.89579E-02   -0.28002E-02 98260   0.206E+00    0.224E+00
DAV:  29    -0.219936765303E+03   -0.33329E-01   -0.33447E-02 96720   0.265E+00    0.872E-01
DAV:  30    -0.219937584489E+03   -0.81919E-03   -0.26968E-02 95600   0.221E+00    0.659E-01
DAV:  31    -0.219939186428E+03   -0.16019E-02   -0.65043E-03 95920   0.781E-01    0.430E-01
DAV:  32    -0.219941981112E+03   -0.27947E-02   -0.60078E-03 94320   0.955E-01    0.248E-01
DAV:  33    -0.219942118283E+03   -0.13717E-03   -0.12033E-03 97600   0.450E-01    0.170E-01
DAV:  34    -0.219942080552E+03    0.37731E-04   -0.41763E-04 97800   0.281E-01    0.875E-02
DAV:  35    -0.219942020758E+03    0.59794E-04   -0.13799E-04 83410   0.132E-01    0.111E-01
DAV:  36    -0.219942073232E+03   -0.52474E-04   -0.67067E-05 71140   0.109E-01    0.878E-02
DAV:  37    -0.219942090085E+03   -0.16853E-04   -0.20326E-05 48580   0.799E-02    0.491E-02
DAV:  38    -0.219942091982E+03   -0.18975E-05   -0.10622E-05 41420   0.544E-02
   1 F= -.21994209E+03 E0= -.21993232E+03  d E =-.195382E-01  mag=     3.9990

The lowest states of the two searches for NbVO5, in the potential:
group  atoms  Å³/atom  meV/atom
Ama2      28    11.40       0.0
Pma2      14    11.42       0.1
Pm        56    11.40       1.5
Pm        28    11.43       1.6
P21       28    11.33       1.9
P21       28    11.33       1.9
P1        56    11.38       2.2
Pm        28    11.41       3.0
Pm        14    11.43       3.1
C2        28    11.34       3.1
Pma2      14    11.44       7.3
P4/n      14    12.76      13.5

The lowest of them:
Ama2; a 6.807, b 11.730, c 7.994, α 90.0, β 90.0, γ 90.0
Nb 4b 0.250 0.528 0.500
Nb 4b 0.250 0.030 0.499
V 8c 0.996 0.249 0.578
O 4b 0.250 0.705 0.510
O 4b 0.750 0.796 0.538
O 4b 0.250 0.028 0.779
O 4b 0.750 0.963 0.278
O 8c 0.951 0.597 0.533
O 8c 0.521 0.748 0.276
O 8c 0.950 0.097 0.523
Nb has 7 O at 1.76–2.24 Å; V has 5 O at 1.58–1.87 Å, not counting any longer bonds; Nb–V contacts of 3.16 Å.

The lowest states of the two searches for Nb2V2O9, in the potential:
group  atoms  Å³/atom  meV/atom
P-1       26    10.85       0.0
P-1       26    10.88       1.8
P1        26    10.87       8.0
P-1       26    10.88       8.3
P-1       26    11.16       9.0
P1        26    10.90       9.9
P21       26    10.92      15.3
P1        26    10.90      17.9
P1        26    10.90      19.4
P1        26    10.94      21.0
P1        26    10.90      21.3
P1        26    10.90      21.3

The lowest of them:
P-1; a 6.573, b 6.808, c 7.207, α 115.8, β 92.7, γ 100.9
Nb 2i 0.804 0.860 0.545
Nb 2i 0.760 0.394 0.144
V 2i 0.206 0.160 0.979
V 2i 0.709 0.374 0.633
O 2i 0.588 0.622 0.315
O 2i 0.766 0.704 0.712
O 2i 0.332 0.711 0.621
O 2i 0.461 0.187 0.983
O 2i 0.122 0.858 0.966
O 2i 0.681 0.092 0.646
O 2i 0.091 0.040 0.683
O 2i 0.976 0.600 0.353
O 2i 0.788 0.524 0.960
Nb has 6 O at 1.79–2.26 Å; V has 5 or 6 O at 1.65–2.12 Å (uncounted ones from 2.20).

The lowest states of the two searches for NbV2O7, in the potential:
group  atoms  Å³/atom  meV/atom
P1        20    11.87       0.0
P1        20    10.76       1.0
P1        20    10.76       1.0
P1        20    11.88       1.4
P1        20    10.83       1.7
P1        20    10.83       1.7
P1        20    10.74       2.8
P1        20    10.74       2.8
P1        20    11.85       2.9
P1        60    10.81       2.9
P21       20    12.44       3.5
P1        20    10.78       4.5

The lowest of them:
P1; a 3.870, b 7.629, c 8.522, α 77.3, β 89.6, γ 75.5
Nb 0.183 0.651 0.566
Nb 0.227 0.610 0.185
V 0.818 0.359 0.451
V 0.915 0.002 0.820
V 0.901 0.031 0.189
V 0.033 0.395 0.917
O 0.908 0.174 0.968
O 0.082 0.823 0.027
O 0.703 0.574 0.891
O 0.285 0.407 0.083
O 0.495 0.010 0.178
O 0.499 0.003 0.815
O 0.267 0.422 0.745
O 0.721 0.570 0.232
O 0.286 0.429 0.418
O 0.702 0.590 0.543
O 0.890 0.183 0.303
O 0.085 0.825 0.678
O 0.095 0.796 0.339
O 0.893 0.200 0.620
Nb has 6 O at 1.77–2.29 Å; V has 4 to 6 O at 1.60–2.14 Å, not counting any longer bonds; Nb–V contacts of 3.15–3.16 Å.

The lowest states of the two searches for V2SnO7, in the potential:
group  atoms  Å³/atom  meV/atom
C2/c      20    10.79       0.0
C2/c      20    10.79       0.0
P21/c     20    13.61      10.6
P21/c     20    13.61      10.6
P63/m     20    16.64      17.5
P63/m     20    16.64      17.5
C2/c      20    13.94      19.0
C2/c      20    13.94      20.4
C2/c      20    13.94      20.4
P21/c     60    15.66      23.9
C2/m      10    15.45      24.9
C2/m      10    15.45      24.9

The lowest of them:
C2/c; a 16.607, b 4.740, c 5.488, α 90.0, β 91.9, γ 90.0
V 8f 0.098 0.759 0.849
Sn 4c 0.250 0.250 0.000
O 8f 0.075 0.557 0.074
O 8f 0.139 0.057 0.004
O 8f 0.204 0.412 0.307
O 4e 0.000 0.882 0.750
V has 5 O at 1.62–2.15 Å (uncounted ones from 2.21); Sn has 6 O at 2.02–2.06 Å.

The lowest states of the two searches for Nb2V7O21, in the potential:
group  atoms  Å³/atom  meV/atom
P1        60    10.63       0.0
P1        60    10.60       0.4
P1        60    10.63       0.9
P1        60    10.63       0.9
P1        60    10.60       1.1
P1        60    10.63       1.2
P1        60    10.63       1.3
P1        60    10.63       1.3
P1        60    10.62       1.3
P1        60    10.61       1.4
P1        60    10.61       1.4
P1        60    10.65       1.7

The lowest of them:
P1; a 7.202, b 10.142, c 10.333, α 110.7, β 103.4, γ 104.7
Nb 0.952 0.709 0.914
Nb 0.715 0.631 0.422
Nb 0.290 0.375 0.581
Nb 0.618 0.039 0.247
V 0.646 0.336 0.843
V 0.122 0.333 0.819
V 0.380 0.972 0.752
V 0.566 0.298 0.103
V 0.769 0.377 0.564
V 0.030 0.000 0.492
V 0.545 0.001 0.514
V 0.898 0.965 0.774
V 0.095 0.051 0.223
V 0.360 0.666 0.158
V 0.878 0.670 0.179
V 0.047 0.306 0.082
V 0.239 0.635 0.437
V 0.426 0.714 0.889
O 0.435 0.087 0.926
O 0.687 0.959 0.807
O 0.796 0.290 0.998
O 0.716 0.498 0.205
O 0.457 0.337 0.911
O 0.522 0.115 0.703
O 0.816 0.552 0.970
O 0.884 0.332 0.755
O 0.624 0.170 0.465
O 0.549 0.376 0.673
O 0.641 0.712 0.860
O 0.892 0.574 0.727
O 0.320 0.786 0.780
O 0.677 0.223 0.212
O 0.778 0.764 0.608
O 0.021 0.621 0.467
O 0.135 0.960 0.667
O 0.046 0.167 0.870
O 0.783 0.002 0.581
O 0.856 0.785 0.366
O 0.143 0.218 0.634
O 0.225 0.998 0.435
O 0.954 0.838 0.129
O 0.884 0.045 0.335
O 0.978 0.379 0.526
O 0.227 0.241 0.394
O 0.648 0.442 0.450
O 0.016 0.894 0.886
O 0.101 0.417 0.255
O 0.352 0.290 0.131
O 0.450 0.624 0.329
O 0.383 0.832 0.542
O 0.115 0.668 0.248
O 0.181 0.448 0.031
O 0.480 0.885 0.303
O 0.551 0.661 0.097
O 0.281 0.504 0.792
O 0.215 0.711 0.001
O 0.312 0.048 0.196
O 0.558 0.907 0.060
O 0.989 0.120 0.113
O 0.349 0.557 0.543
Nb has 6 O at 1.78–2.20 Å; V has 5 or 6 O at 1.62–2.19 Å (uncounted ones from 2.19); Nb–V contacts of 3.04–3.11 Å.

The lowest states of the two searches for V8SnO21, in the potential:
group  atoms  Å³/atom  meV/atom
P-1       60    10.40       0.0
P-1       60    10.41       0.4
P1        60    10.40       0.5
P1        60    10.40       0.5
P1        60    10.32       1.7
P1        60    10.32       1.7
P1        60    10.36       1.9
P1        60    10.37       2.9
P1        60    10.37       2.9
P1        60    10.34       3.1
P1        60    10.44       3.2
P1        60    10.35       4.3

The lowest of them:
P-1; a 7.171, b 10.002, c 10.218, α 109.4, β 104.7, γ 104.1
V 2i 0.307 0.166 0.670
V 2i 0.210 0.837 0.351
V 2i 0.047 0.797 0.592
V 2i 0.232 0.125 0.942
V 2i 0.431 0.202 0.391
V 2i 0.619 0.533 0.736
V 2i 0.712 0.133 0.920
V 2i 0.895 0.470 0.276
Sn 1e 0.500 0.500 0.000
Sn 1c 0.000 0.500 0.000
O 2i 0.108 0.921 0.764
O 2i 0.356 0.790 0.641
O 2i 0.462 0.123 0.834
O 2i 0.715 0.997 0.704
O 2i 0.125 0.174 0.743
O 2i 0.187 0.948 0.535
O 2i 0.493 0.383 0.792
O 2i 0.548 0.166 0.582
O 2i 0.948 0.334 0.617
O 2i 0.202 0.210 0.499
O 2i 0.317 0.541 0.691
O 2i 0.563 0.414 0.565
O 2i 0.997 0.624 0.621
O 2i 0.344 0.049 0.052
O 2i 0.320 0.286 0.286
O 2i 0.769 0.246 0.092
O 2i 0.014 0.115 0.965
O 2i 0.127 0.452 0.176
O 2i 0.372 0.327 0.047
O 2i 0.789 0.502 0.096
O 2i 0.845 0.275 0.860
V has 4 to 6 O at 1.62–2.18 Å (uncounted ones from 2.20); Sn has 6 O at 2.00–2.06 Å.

The lowest states of the two searches for NbV4O12, in the potential:
group  atoms  Å³/atom  meV/atom
P1        34    13.58       0.0
P1        34    13.07       4.6
P1        17    13.61       4.7
P1        34    13.32       6.4
P1        34    13.31       7.3
P1        34    13.60       7.3
P1        34    13.04       8.1
P1        34    13.08       8.1
P1        34    13.63       8.2
P1        34    12.97       9.4
P1        34    13.05       9.4
P1        34    13.08       9.4

The lowest of them:
P1; a 7.337, b 7.457, c 8.878, α 100.9, β 90.0, γ 104.2
Nb 0.726 0.906 0.327
Nb 0.329 0.316 0.619
V 0.673 0.682 0.698
V 0.385 0.540 0.248
V 0.243 0.108 0.967
V 0.226 0.897 0.309
V 0.169 0.678 0.699
V 0.889 0.545 0.246
V 0.831 0.325 0.636
V 0.744 0.114 0.978
O 0.299 0.207 0.781
O 0.340 0.368 0.093
O 0.452 0.831 0.327
O 0.273 0.096 0.457
O 0.251 0.992 0.158
O 0.654 0.622 0.236
O 0.699 0.778 0.548
O 0.712 0.854 0.852
O 0.604 0.391 0.621
O 0.358 0.443 0.398
O 0.402 0.600 0.709
O 0.523 0.112 0.971
O 0.806 0.230 0.788
O 0.842 0.373 0.089
O 0.964 0.832 0.319
O 0.784 0.126 0.488
O 0.748 0.015 0.165
O 0.159 0.624 0.231
O 0.189 0.774 0.551
O 0.211 0.849 0.856
O 0.092 0.392 0.624
O 0.865 0.449 0.394
O 0.898 0.598 0.715
O 0.023 0.110 0.974
Nb has 5 O at 1.77–2.05 Å, not counting any longer bonds; V has 5 or 6 O at 1.60–2.08 Å, not counting any longer bonds; Nb–V contacts of 3.17 Å.

The lowest states of the two searches for Nb3VO10, in the potential:
group  atoms  Å³/atom  meV/atom
P1        42    12.03       0.0
P1        42    11.85       0.0
P1        42    12.03       0.6
P1        42    12.04       0.9
P1        42    12.03       1.5
P1        42    12.03       1.7
P1        42    11.86       1.7
P1        42    12.03       1.7
P1        42    12.03       1.8
P1        42    12.03       1.9
Pc        28    11.49       2.1
P1        42    11.86       2.6

The lowest of them:
P1; a 3.975, b 9.069, c 14.183, α 81.2, β 89.9, γ 89.9
Nb 0.562 0.191 0.873
Nb 0.553 0.198 0.437
Nb 0.429 0.855 0.316
Nb 0.441 0.839 0.552
Nb 0.429 0.914 0.056
Nb 0.594 0.195 0.155
Nb 0.431 0.535 0.994
Nb 0.430 0.475 0.255
Nb 0.552 0.552 0.758
V 0.396 0.868 0.808
V 0.397 0.196 0.655
V 0.597 0.525 0.501
O 0.005 0.189 0.871
O 0.997 0.200 0.439
O 0.998 0.872 0.810
O 0.507 0.324 0.548
O 0.499 0.337 0.738
O 0.501 0.594 0.611
O 0.490 0.054 0.573
O 0.493 0.796 0.699
O 0.998 0.195 0.656
O 0.509 0.067 0.762
O 0.997 0.831 0.554
O 0.985 0.916 0.064
O 0.997 0.521 0.498
O 0.503 0.977 0.188
O 0.490 0.982 0.419
O 0.511 0.235 0.288
O 0.487 0.680 0.257
O 0.499 0.430 0.391
O 0.985 0.868 0.315
O 0.493 0.714 0.442
O 0.985 0.473 0.246
O 0.996 0.559 0.757
O 0.035 0.195 0.155
O 0.492 0.677 0.868
O 0.487 0.710 0.053
O 0.493 0.960 0.919
O 0.508 0.408 0.892
O 0.515 0.155 0.022
O 0.987 0.522 0.995
O 0.503 0.413 0.122
Nb has 6 or 7 O at 1.75–2.27 Å; V has 5 O at 1.58–1.94 Å, not counting any longer bonds; Nb–V contacts of 3.11–3.15 Å.

The lowest states of the two searches for Nb2SnO6, in the potential:
group  atoms  Å³/atom  meV/atom
C2/c      18    12.75       0.0
C2/c      18    12.75       0.0
C2/c      18    13.01      12.0
Cc        18    13.00      23.1
Cc        18    13.00      23.1
P1        27    13.70      23.8
P1        27    13.70      23.8
P-1       54    13.68      24.3
P21       54    13.69      24.4
P1        54    13.67      24.8
P1        54    13.66      26.0
P1        54    13.68      26.3

The lowest of them:
C2/c; a 16.998, b 4.871, c 5.544, α 90.0, β 90.9, γ 90.0
Nb 8f 0.330 0.739 0.822
Sn 4e 0.000 0.767 0.750
O 8f 0.358 0.044 0.068
O 8f 0.427 0.581 0.906
O 8f 0.281 0.564 0.148
Nb has 6 O at 1.83–2.18 Å; Sn has 4 O at 2.15–2.37 Å.

The lowest states of the two searches for NbVSnO6, in the potential:
group   atoms  Å³/atom  meV/atom
C2/m       18    11.27       0.0
P-421m     18    11.24       0.3
P-421m     18    11.24       0.3
C2/m       18    11.27       2.9
C2/m       18    11.27       2.9
P-1        18    11.28       3.3
P-1        18    11.28       3.3
P1         18    11.28       4.0
P1         18    11.28       4.0
Cm         18    11.28       4.0
Cm         18    11.28       4.0
P21        18    11.28       4.8

The lowest of them:
C2/m; a 9.074, b 6.579, c 7.360, α 90.0, β 112.6, γ 90.0
Nb 4i 0.179 0.500 0.168
V 2a 0.000 0.000 0.000
V 2c 0.000 0.000 0.500
Sn 4i 0.832 0.500 0.334
O 8j 0.163 0.801 0.165
O 4i 0.265 0.500 0.456
O 4i 0.935 0.500 0.125
O 4i 0.394 0.500 0.194
O 4h 0.000 0.702 0.500
Nb has 6 O at 1.89–2.12 Å; V has 6 O at 1.96–2.08 Å; Sn has 6 O at 2.04–2.08 Å; Nb–V contacts of 3.00 Å.
